# A search for the voltage window for F1-1: Ca5Mg4H14S2

Its self-consistent runs, the preliminary ones and those for corrections included. Energies and band edges depend on the cutoff and k-points, and different programs and functionals share no zero
| Program | Functional | Cutoff (eV) | Cell | Å³/atom | k-points | Energy (eV) | Pressure (GPa) | Largest force (eV/Å) |
| --- | --- | --- | --- | --- | --- | --- | --- | --- |
| VASP | r2scan+rvv10 (spin) | 500 | Ca4H8 | 11.866 | 12 | −82.35192 |  | 0.0374 |
| VASP | r2scan+rvv10 | 600 | Ca4H8 | 11.652 | 10 | −82.40991 | 0.017 | 0.0058 |
| VASP | r2scan+rvv10 | 600 | Ca4H8 | 11.652 | 36 | −82.40979 | −0.109 | 0.0057 |
| VASP | r2scan+rvv10 (spin) | 500 | Ca1S1 | 23.207 | 10 | −24.48434 |  | 0.0000 |
| VASP | r2scan+rvv10 | 600 | Ca1S1 | 22.828 | 8 | −24.48378 | −0.006 | 0.0000 |
| VASP | r2scan+rvv10 | 600 | Ca1S1 | 22.828 | 22 | −24.49353 | −0.056 | 0.0000 |
| VASP | r2scan+rvv10 (spin) | 500 | Mg2H4 | 9.995 | 15 | −23.35599 |  | 0.0082 |
| VASP | r2scan+rvv10 | 600 | Mg2H4 | 9.930 | 12 | −23.37812 | 0.003 | 0.0008 |
| VASP | r2scan+rvv10 | 600 | Mg2H4 | 9.930 | 45 | −23.37317 | −0.098 | 0.0004 |
| VASP | r2scan+rvv10 (spin) | 500 | Ca1Mg12 | 24.348 | 6 | −60.12252 |  | 0.0359 |
| VASP | r2scan+rvv10 | 600 | Ca1Mg12 | 24.033 | 9 | −60.02936 | −0.009 | 0.0032 |
| VASP | r2scan+rvv10 | 600 | Ca1Mg12 | 24.033 | 26 | −60.20345 | 0.070 | 0.0872 |
| VASP | r2scan+rvv10 | 600 | Ca1Mg12 | 24.036 | 26 | −60.23868 | 0.047 | 0.0077 |
| VASP | r2scan+rvv10 (spin) | 500 | Ca1Mg15 | 23.864 | 6 | −71.42409 |  | 0.1047 |
| VASP | r2scan+rvv10 | 600 | Ca1Mg15 | 23.439 | 8 | −72.02896 | 0.006 | 0.0198 |
| VASP | r2scan+rvv10 | 600 | Ca1Mg15 | 23.439 | 21 | −71.88242 | 0.022 | 0.0318 |
| VASP | r2scan+rvv10 (spin) | 500 | Ca4Mg3H14 | 11.007 | 6 | −117.36631 |  | 0.0808 |
| VASP | r2scan+rvv10 | 600 | Ca4Mg3H14 | 10.779 | 6 | −117.46133 | 0.017 | 0.0057 |
| VASP | r2scan+rvv10 | 600 | Ca4Mg3H14 | 10.779 | 15 | −117.46020 | −0.104 | 0.0080 |
| VASP | r2scan+rvv10 (spin) | 500 | Mg4H8 | 9.853 | 16 | −46.69432 |  | 0.0169 |
| VASP | r2scan+rvv10 | 600 | Mg4H8 | 9.783 | 12 | −46.72884 | −0.004 | 0.0021 |
| VASP | r2scan+rvv10 | 600 | Mg4H8 | 9.783 | 39 | −46.72932 | −0.168 | 0.0020 |
| VASP | r2scan+rvv10 (spin) | 500 | Ca2Mg2H8 | 11.203 | 17 | −64.36821 |  | 0.0857 |
| VASP | r2scan+rvv10 | 600 | Ca2Mg2H8 | 11.043 | 10 | −64.41627 | −0.005 | 0.0136 |
| VASP | r2scan+rvv10 | 600 | Ca2Mg2H8 | 11.043 | 40 | −64.41666 | −0.108 | 0.0125 |
